# A search for the easiest hydrolysis for S1: VXe2Se3N

Its self-consistent runs, the preliminary ones and those for corrections included. Energies and band edges depend on the cutoff and k-points, and different programs and functionals share no zero
| Program | Functional | Cutoff (eV) | Cell | Å³/atom | k-points | Energy (eV) | Pressure (GPa) | Largest force (eV/Å) |
| --- | --- | --- | --- | --- | --- | --- | --- | --- |
| VASP | r2scan+rvv10 (spin) | 500 | Xe4 | 72.610 | 8 | −93.58586 |  | 0.0000 |
| VASP | r2scan+rvv10 | 600 | Xe4 | 57.810 | 4 | −93.69033 | −0.002 | 0.0000 |
| VASP | r2scan+rvv10 | 600 | Xe4 | 57.743 | 8 | −93.69119 | −0.000 | 0.0000 |
| VASP | r2scan+rvv10 | 600 | Xe4 | 57.743 | 16 | −93.69341 | −0.006 | 0.0000 |
| VASP | r2scan+rvv10 (spin) | 500 | V1N1 | 8.549 | 32 | −27.64671 |  | 0.0000 |
| VASP | r2scan+rvv10 | 600 | V1N1 | 8.445 | 96 | −27.66914 | −0.159 | 0.0000 |
| VASP | r2scan+rvv10 (spin) | 500 | V1N1 | 8.445 | 192 | −27.64930 |  | 0.0000 |
| VASP | r2scan+rvv10 | 500 | V1N1 | 8.445 | 192 | −27.64930 |  | 0.0000 |
| VASP | r2scan+rvv10 (spin) | 500 | V2N2 | 8.445 | 256 | −55.29806 |  | 0.0007 |
| VASP | r2scan+rvv10 (spin) | 500 | V2N2 | 8.445 | 96 | −55.29824 |  | 0.0000 |
| VASP | r2scan+rvv10 (spin) | 500 | V2N2 | 8.445 | 228 | −55.29691 |  | 0.0009 |
| VASP | r2scan+rvv10 | 600 | V1N1 | 8.445 | 462 | −27.66888 | −0.023 | 0.0000 |
| VASP | r2scan+rvv10 (spin) | 500 | V1N1 | 8.681 | 20 | −27.23704 |  | 0.0000 |
| VASP | r2scan+rvv10 (spin) | 600 | V1N1 | 8.552 | 47 | −27.27027 | 0.491 | 0.0000 |
| VASP | r2scan+rvv10 (spin) | 600 | V1N1 | 8.553 | 47 | −27.27023 | 0.419 | 0.0000 |
| VASP | r2scan+rvv10 | 500 | V1N1 | 8.552 | 84 | −27.24618 |  | 0.0000 |
| VASP | r2scan+rvv10 (spin) | 500 | V1N1 | 8.552 | 84 | −27.24618 |  | 0.0000 |
| VASP | r2scan+rvv10 (spin) | 500 | V2N2 | 8.552 | 144 | −54.69642 |  | 0.0000 |
| VASP | r2scan+rvv10 (spin) | 500 | V1N1 | 8.552 | 104 | −27.24408 |  | 0.0000 |
| VASP | r2scan+rvv10 (spin) | 500 | V2N2 | 8.552 | 144 | −54.69268 |  | 0.0000 |
| VASP | r2scan+rvv10 (spin) | 600 | V2N2 | 8.845 | 32 | −54.79828 | 0.092 | 0.0000 |
| VASP | r2scan+rvv10 (spin) | 600 | V2N2 | 8.845 | 275 | −54.79463 | 0.436 | 0.0000 |
| VASP | r2scan+rvv10 | 600 | O1H2 | 650.000 | 1 | −15.06425 | −0.002 | 0.0013 |
| VASP | r2scan+rvv10 | 600 | O1H2 | 650.000 | 1 | −15.06426 | −0.002 | 0.0012 |
| VASP | r2scan+rvv10 | 600 | N1H3 | 487.500 | 1 | −20.19734 | −0.005 | 0.0041 |
| VASP | r2scan+rvv10 (spin) | 500 | V6O10 | 10.182 | 12 | −196.06986 |  | 0.2201 |
| VASP | r2scan+rvv10 (spin) | 600 | V6O10 | 10.033 | 21 | −196.24395 | 0.040 | 0.0093 |
| VASP | r2scan+rvv10 | 500 | V6O10 | 10.033 | 31 | −192.45358 |  | 0.8292 |
| VASP | r2scan+rvv10 (spin) | 500 | V6O10 | 10.033 | 31 | −196.14936 |  | 0.0191 |
| VASP | r2scan+rvv10 (spin) | 500 | V6O10 | 10.033 | 31 | −195.53276 |  | 0.4539 |
| VASP | r2scan+rvv10 (spin) | 500 | V6O10 | 10.033 | 31 | −195.33161 |  | 0.2616 |
| VASP | r2scan+rvv10 (spin) | 500 | V6O10 | 10.033 | 31 | −195.69933 |  | 0.7823 |
| VASP | r2scan+rvv10 (spin) | 500 | V12O20 | 10.033 | 31 | −391.61138 |  | 0.6937 |
| VASP | r2scan+rvv10 (spin) | 500 | V6O10 | 10.033 | 39 | −196.15120 |  | 0.0220 |
| VASP | r2scan+rvv10 (spin) | 500 | V12O20 | 10.033 | 18 | −391.33542 |  | 0.1553 |
| VASP | r2scan+rvv10 (spin) | 600 | V12O20 | 10.061 | 10 | −392.02484 | −0.017 | 0.0284 |
| VASP | r2scan+rvv10 (spin) | 600 | V12O20 | 10.061 | 82 | −392.02475 | 0.007 | 0.0288 |
| VASP | r2scan+rvv10 (spin) | 600 | V6O10 | 10.033 | 93 | −196.24256 | 0.089 | 0.0224 |
| VASP | r2scan+rvv10 (spin) | 500 | H32Se20N8 | 15.434 | 5 | −480.41391 |  | 0.1629 |
| VASP | r2scan+rvv10 | 600 | H32Se20N8 | 14.580 | 4 | −480.87669 | −0.004 | 0.0344 |
| VASP | r2scan+rvv10 | 600 | H32Se20N8 | 14.580 | 13 | −480.78671 | −0.052 | 0.0886 |
| VASP | r2scan+rvv10 (spin) | 500 | V8N7O1 | 8.622 | 8 | −218.81964 |  | 0.3303 |
| VASP | r2scan+rvv10 (spin) | 600 | V8N7O1 | 8.500 | 10 | −219.02409 | 0.033 | 0.0250 |
| VASP | r2scan+rvv10 (spin) | 600 | V8N7O1 | 8.497 | 10 | −219.02157 | 0.072 | 0.0241 |
| VASP | r2scan+rvv10 | 500 | V8N7O1 | 8.500 | 27 | −218.87691 |  | 0.1545 |
| VASP | r2scan+rvv10 (spin) | 500 | V8N7O1 | 8.500 | 27 | −218.87691 |  | 0.1550 |
| VASP | r2scan+rvv10 (spin) | 500 | V8N7O1 | 8.500 | 27 | −218.87686 |  | 0.1511 |
| VASP | r2scan+rvv10 (spin) | 500 | V8N7O1 | 8.500 | 27 | −218.87690 |  | 0.1521 |
| VASP | r2scan+rvv10 (spin) | 500 | V8N7O1 | 8.500 | 27 | −218.87685 |  | 0.1519 |
| VASP | r2scan+rvv10 (spin) | 500 | V8N7O1 | 8.500 | 27 | −218.87689 |  | 0.1548 |
| VASP | r2scan+rvv10 (spin) | 500 | V8N7O1 | 8.500 | 27 | −218.87691 |  | 0.1623 |
| VASP | r2scan+rvv10 (spin) | 500 | V8N7O1 | 8.500 | 27 | −218.87691 |  | 0.1561 |
| VASP | r2scan+rvv10 (spin) | 600 | V8N7O1 | 8.500 | 48 | −219.03390 | −0.178 | 0.1666 |
| VASP | r2scan+rvv10 (spin) | 600 | V8N7O1 | 8.500 | 48 | −219.03390 | −0.183 | 0.1667 |
